# The study of a defect in HSE06 for F2-1: KY6AgAuBr21

Its self-consistent runs, the preliminary ones and those for corrections included. Energies and band edges depend on the cutoff and k-points, and different programs and functionals share no zero. A gap that is reported also takes in k-points off these meshes
| Program | Functional | Cutoff (eV) | Cell | Å³/atom | k-points | Energy (eV) | Band edges on its mesh (eV) | Pressure (GPa) | Largest force (eV/Å) |
| --- | --- | --- | --- | --- | --- | --- | --- | --- | --- |
| Our DFT code | r2scan+rvv10 | 500 | K2Ag2Y12Au2Br42 | 33.520 | 6 | −208261.54218 | 3.0190 6.1575 | −0.047 | 0.0253 |
| Our DFT code | r2scan+rvv10 | 500 | K2Ag2Y12Au2Br42 | 33.374 | 6 | −208261.54561 | 3.0704 6.1901 | 0.000 | 0.0004 |
| Our DFT code | r2scan+rvv10 | 500 | K2Ag2Y12Au2Br42 | 33.374 | 13 | −208261.54567 | 3.0704 6.1791 | 0.000 | 0.0004 |
| Our DFT code | r2scan (the frozen core as stored) | 500 | K2Ag2Y12Au2Br42 | 33.374 | 6 | −208349.55146 | 3.0808 6.2170 | 0.670 | 0.0247 |
| Our DFT code | r2scan (the frozen core as stored) | 500 | K2Ag2Y12Au2Br42 | 33.374 | 13 | −208349.55151 | 3.0808 6.2074 | 0.670 | 0.0246 |
| Our DFT code | r2scan (the frozen core as stored) | 500 | K2Ag2Y12Au2Br42 | 33.374 | 13 | −208349.55151 | 3.0808 6.2074 |  |  |
| Our DFT code | hse06 (the frozen core as stored) | 500 | K2Ag2Y12Au2Br42 | 33.374 | 3 | −207861.78478 | 2.4929 6.5308 |  |  |
| Our DFT code | r2scan (the frozen core as stored) | 500 | K2Ag2Y12Au2Br42 | 33.374 | 7 | −208349.55151 | 3.0808 6.2194 | 0.670 | 0.0246 |
| VASP | r2scan | 330 | K2Ag2Y12Au2Br42 | 33.374 | 7 | −1069.12701 |  | 0.623 | 0.0472 |
| VASP | r2scan+rvv10 | 330 | K2Ag2Y12Au2Br42 | 33.374 | 7 | −1055.08790 |  | 0.027 | 0.0506 |
| Our DFT code | r2scan | 500 | K2Ag2Y12Au2Br42 | 33.374 | 6 | −208349.54659 | 3.0858 6.2222 | 0.694 | 0.0203 |
| Our DFT code | r2scan | 500 | K2Ag2Y12Au2Br42 | 33.374 | 13 | −208349.54665 | 3.0858 6.2123 | 0.693 | 0.0202 |
| Our DFT code | r2scan | 500 | K2Ag2Y12Au2Br42 | 33.374 | 6 | −208349.54659 | 3.0858 6.2222 |  |  |
